# Charges and bonding: Y2Si3Se3F30, polymorph S73

Calculated with VASP (r²SCAN+rVV10, r²SCAN and HSE06).

The nominal charges in Y2Si3Se3F30 are Y +3, Si +4, Se +4 and F -1.

Charges and bonding of Y2Si3Se3F30 in polymorph S73
Structure: S73 (P1), 38 atoms
Method: Bader basins of the density in r²SCAN with rVV10, by critic2

Bader charges (e) and basin volumes (Å³), as each element's mean (± is the change with lighter settings and to HSE06, and at least 0.01)
Y: +2.45 ± 0.03, nominal charge +3, volume 11.8
Si: +3.34 ± 0.01, nominal charge +4, volume 2.5, sites from +3.32 to +3.35
Se: +2.45 ± 0.05, nominal charge +4, volume 12.2
F: -0.74 ± 0.01, nominal charge -1, volume 15.4, sites from -0.85 to -0.55
Nominal charges are assumed with the formula, for every polymorph alike, and need not be this structure's oxidation states

Hirshfeld charges (e), as each element's mean
Y +0.63, Si +0.43, Se +0.70, F -0.16

Least density on the line between neighbours (e/Å³), as a mean, with their mean distance and the ELF there
Se–F: 1.19 at 1.76 Å, ELF 0.63
Si–F: 0.83 at 1.68 Å, ELF 0.70
Y–F: 0.35 at 2.28 Å, ELF 0.09
Only the outer shell of Si counts in this ELF, which raises it beside that element even where a bond is ionic. A high value there doesn't show covalent bonding.

Range of the smooth density's electrostatic energy at the nuclei, among each element's sites (eV; not core levels: no exchange, correlation or one-centre terms)
Y 0.01, Si 0.24, Se 0.38, F 2.71

Wall time and hardware
Rough PBE steps, only to start the orbitals (for the charges), in VASP at 600 eV, 38 atoms of S73 (P1), 14 k-points, 166 bands: 131 s on 16 CPU cores (AMD EPYC)
r²SCAN+rVV10, self-consistent (for the charges), in VASP at 600 eV, 38 atoms of S73 (P1), 14 k-points, 166 bands: 273 s on 16 CPU cores (AMD EPYC)
r²SCAN+rVV10, ELF of converged orbitals (for the charges), in VASP at 600 eV, 38 atoms of S73 (P1), 14 k-points, 168 bands: 9 s on 16 CPU cores (AMD EPYC)
Rough PBE steps, only to start the orbitals (for the charges' error bars), in VASP at 500 eV, 38 atoms of S73 (P1), 4 k-points, 180 bands: 26 s on 60 CPU cores (Intel(R) Xeon(R) Processor)
r²SCAN, self-consistent (for the charges' error bars), in VASP at 500 eV, 38 atoms of S73 (P1), 4 k-points, 180 bands: 36 s on 60 CPU cores (Intel(R) Xeon(R) Processor)
HSE06, self-consistent from converged r²SCAN orbitals (for the charges' error bars), in VASP at 500 eV, 38 atoms of S73 (P1), 4 k-points, 150 bands: 197 s on 60 CPU cores (Intel(R) Xeon(R) Processor)
Bader basins in critic2, 38 atoms of S73 (P1), grid 108×144×192: 8.9 s with 16 CPU threads (AMD EPYC)
Hirshfeld charges in critic2, 38 atoms of S73 (P1), grid 108×144×192: 13.4 s with 16 CPU threads (AMD EPYC)
